# Searches of neighbouring compositions: SrNb5Pt3

DFT here is VASP in r²SCAN+rVV10. “The potential” is a learned interatomic potential.

SrNb7Pt4, as DFT relaxed it:
Immm; a 6.385, b 6.700, c 40.642, α 90.0, β 90.0, γ 90.0
Sr 4e 0.751 0.000 0.000
Sr 4f 0.746 0.500 0.000
Nb 8l 0.000 0.249 0.867
Nb 8m 0.757 0.000 0.909
Nb 8m 0.246 0.000 0.594
Nb 8m 0.238 0.000 0.670
Nb 8m 0.240 0.000 0.752
Nb 8l 0.500 0.250 0.789
Nb 8m 0.238 0.000 0.827
Pt 8l 0.000 0.265 0.943
Pt 8l 0.500 0.215 0.711
Pt 8l 0.500 0.215 0.867
Pt 8l 0.500 0.247 0.942
Sr has 8 or 12 neighbours at 3.14–3.35 Å; Nb has 9 to 14 neighbours at 2.69–3.70 Å; Pt has 8 to 13 neighbours at 2.69–3.32 Å. Neighbours are counted within a cut-off that scales with the two atoms' radii, so others at like distances can be left out.

The relaxation of SrNb7Pt4 on the coarser k-mesh, printed by the script:
step    energy/eV  volume/Å³  force/(eV/Å)  pressure/GPa  cycles
   1   -1642.3403    866.553        0.2122         0.205      97
   2  -1642.39222    869.559        0.1774        -0.014      22
   3  -1642.39892    869.746        0.0402        -0.033      20
   4  -1642.39992    869.269        0.0119         0.017      22

VASP's OSZICAR for SrNb7Pt4, on the final 5×5×2 k-mesh:
       N       E                     dE             d eps       ncg     rms          rms(c)
DAV:   1     0.897921189813E+04    0.89792E+04   -0.48280E+05 21960   0.208E+03
DAV:   2    -0.103225894757E+04   -0.10011E+05   -0.97574E+04 29145   0.922E+02
DAV:   3    -0.208792476279E+04   -0.10557E+04   -0.10215E+04 34800   0.257E+02
DAV:   4    -0.214987254748E+04   -0.61948E+02   -0.58852E+02 33120   0.585E+01
DAV:   5    -0.215532605552E+04   -0.54535E+01   -0.52309E+01 34905   0.149E+01
DAV:   6    -0.215597741593E+04   -0.65136E+00   -0.62721E+00 34905   0.363E+00    0.698E+02
DAV:   7    -0.165852801513E+04    0.49745E+03   -0.71957E+01 29790   0.206E+01    0.459E+02
DAV:   8    -0.164829340219E+04    0.10235E+02   -0.26790E+01 32205   0.108E+01    0.344E+02
DAV:   9    -0.165576869450E+04   -0.74753E+01   -0.14276E+02 32340   0.257E+01    0.108E+02
DAV:  10    -0.166524127752E+04   -0.94726E+01   -0.35597E+01 29145   0.135E+01    0.580E+01
DAV:  11    -0.165707112372E+04    0.81702E+01   -0.54050E+00 32385   0.585E+00    0.640E+01
DAV:  12    -0.164617342282E+04    0.10898E+02   -0.23754E+01 31590   0.824E+00    0.620E+01
DAV:  13    -0.164623249513E+04   -0.59072E-01   -0.33060E+00 29805   0.438E+00    0.694E+01
DAV:  14    -0.164498142125E+04    0.12511E+01   -0.20900E+00 31560   0.241E+00    0.732E+01
DAV:  15    -0.164294015918E+04    0.20413E+01   -0.47968E+00 31875   0.494E+00    0.393E+01
DAV:  16    -0.164286616453E+04    0.73995E-01   -0.45984E-01 32730   0.145E+00    0.455E+01
DAV:  17    -0.164266206062E+04    0.20410E+00   -0.16282E-01 33000   0.979E-01    0.369E+01
DAV:  18    -0.164249407639E+04    0.16798E+00   -0.57910E-01 33420   0.156E+00    0.245E+01
DAV:  19    -0.164249156521E+04    0.25112E-02   -0.21130E-01 28905   0.107E+00    0.161E+01
DAV:  20    -0.164249301697E+04   -0.14518E-02   -0.35083E-02 32490   0.394E-01    0.131E+01
DAV:  21    -0.164248686524E+04    0.61517E-02   -0.95269E-03 32655   0.243E-01    0.111E+01
DAV:  22    -0.164248272370E+04    0.41415E-02   -0.34013E-02 30780   0.381E-01    0.265E+00
DAV:  23    -0.164248233609E+04    0.38762E-03   -0.42602E-03 31470   0.180E-01    0.181E+00
DAV:  24    -0.164248092016E+04    0.14159E-02   -0.23963E-03 31605   0.108E-01    0.164E+00
DAV:  25    -0.164248014212E+04    0.77804E-03   -0.95761E-03 33495   0.181E-01    0.468E-01
DAV:  26    -0.164247975552E+04    0.38659E-03   -0.17000E-03 31440   0.886E-02    0.850E-01
DAV:  27    -0.164247956125E+04    0.19428E-03   -0.10654E-03 33465   0.738E-02    0.592E-01
DAV:  28    -0.164247957554E+04   -0.14294E-04   -0.20674E-04 22755   0.300E-02    0.756E-01
DAV:  29    -0.164247948328E+04    0.92255E-04   -0.20745E-04 25605   0.319E-02    0.282E-01
DAV:  30    -0.164247944135E+04    0.41938E-04   -0.20781E-04 28050   0.267E-02    0.217E-01
DAV:  31    -0.164247942923E+04    0.12115E-04   -0.26612E-05 16305   0.159E-02
   1 F= -.16424794E+04 E0= -.16424021E+04  d E =-.154598E+00

SrNb6Pt4, as DFT relaxed it:
Ama2; a 4.626, b 4.857, c 35.939, α 90.0, β 90.0, γ 90.0
Sr 4b 0.750 0.241 0.074
Nb 4b 0.750 0.199 0.175
Nb 4b 0.250 0.820 0.254
Nb 4b 0.250 0.777 0.335
Nb 4b 0.250 0.750 0.423
Nb 4b 0.750 0.747 0.381
Nb 4b 0.750 0.748 0.471
Pt 4b 0.250 0.254 0.008
Pt 4b 0.250 0.305 0.137
Pt 4b 0.250 0.322 0.217
Pt 4b 0.750 0.684 0.294
Sr has 10 neighbours at 3.15–3.62 Å; Nb has 9 to 14 neighbours at 2.67–3.73 Å; Pt has 9 to 12 neighbours at 2.67–3.48 Å.

The relaxation of SrNb6Pt4 on the coarser k-mesh, printed by the script:
step   energy/eV  volume/Å³  force/(eV/Å)  pressure/GPa  cycles
   1  -768.71602    401.618        0.2453          0.52      39
   2  -768.74766    403.902        0.0522        -0.016      22
   3  -768.74982    403.685         0.015        -0.032      20
   4  -768.77706    403.685        0.1261        -0.007      70
   5  -768.78569    403.773        0.0203        -0.058      20

VASP's OSZICAR for SrNb6Pt4, on the final 7×7×2 k-mesh:
       N       E                     dE             d eps       ncg     rms          rms(c)
DAV:   1     0.407012373674E+04    0.40701E+04   -0.22484E+05 12704   0.207E+03
DAV:   2    -0.489307945196E+03   -0.45594E+04   -0.44385E+04 16248   0.903E+02
DAV:   3    -0.977065587124E+03   -0.48776E+03   -0.47182E+03 19248   0.252E+02
DAV:   4    -0.100521937296E+04   -0.28154E+02   -0.26745E+02 18528   0.591E+01
DAV:   5    -0.100764900165E+04   -0.24296E+01   -0.23338E+01 19896   0.152E+01
DAV:   6    -0.100791607735E+04   -0.26708E+00   -0.25792E+00 19960   0.357E+00    0.467E+02
DAV:   7    -0.775742245322E+03    0.23217E+03   -0.34911E+01 16200   0.230E+01    0.317E+02
DAV:   8    -0.771826623545E+03    0.39156E+01   -0.19188E+01 17792   0.131E+01    0.233E+02
DAV:   9    -0.772138759168E+03   -0.31214E+00   -0.45819E+01 18440   0.203E+01    0.114E+02
DAV:  10    -0.779143976068E+03   -0.70052E+01   -0.31779E+01 16624   0.177E+01    0.423E+01
DAV:  11    -0.775818398055E+03    0.33256E+01   -0.63905E+00 17904   0.847E+00    0.519E+01
DAV:  12    -0.772595634851E+03    0.32228E+01   -0.67649E+00 17480   0.637E+00    0.576E+01
DAV:  13    -0.771853404691E+03    0.74223E+00   -0.24711E+00 18072   0.405E+00    0.587E+01
DAV:  14    -0.771114588473E+03    0.73882E+00   -0.44273E-01 17320   0.232E+00    0.563E+01
DAV:  15    -0.769565030307E+03    0.15496E+01   -0.27402E+00 17376   0.517E+00    0.443E+01
DAV:  16    -0.769190607032E+03    0.37442E+00   -0.10254E+00 18504   0.325E+00    0.369E+01
DAV:  17    -0.769035542017E+03    0.15507E+00   -0.12800E-01 18472   0.137E+00    0.309E+01
DAV:  18    -0.768863224318E+03    0.17232E+00   -0.36579E-01 17912   0.195E+00    0.220E+01
DAV:  19    -0.768839115331E+03    0.24109E-01   -0.25947E-01 18336   0.166E+00    0.150E+01
DAV:  20    -0.768841692846E+03   -0.25775E-02   -0.16250E-02 18768   0.452E-01    0.113E+01
DAV:  21    -0.768837307751E+03    0.43851E-02   -0.50927E-03 17576   0.267E-01    0.786E+00
DAV:  22    -0.768833275663E+03    0.40321E-02   -0.18053E-02 18200   0.502E-01    0.356E+00
DAV:  23    -0.768832805025E+03    0.47064E-03   -0.35014E-03 18448   0.200E-01    0.109E+00
DAV:  24    -0.768832715762E+03    0.89263E-04   -0.35901E-04 17520   0.698E-02    0.104E+00
DAV:  25    -0.768832591962E+03    0.12380E-03   -0.10853E-03 18200   0.106E-01    0.879E-01
DAV:  26    -0.768832599297E+03   -0.73360E-05   -0.15028E-04 14408   0.395E-02    0.878E-01
DAV:  27    -0.768832539161E+03    0.60136E-04   -0.23852E-04 18112   0.518E-02    0.611E-01
DAV:  28    -0.768832536544E+03    0.26176E-05   -0.19344E-04 16104   0.502E-02    0.267E-01
DAV:  29    -0.768832458429E+03    0.78114E-04   -0.14466E-04 16904   0.474E-02    0.213E-01
DAV:  30    -0.768832446515E+03    0.11914E-04   -0.77653E-05 15440   0.281E-02    0.231E-01
DAV:  31    -0.768832451707E+03   -0.51921E-05   -0.13579E-05  9088   0.173E-02
   1 F= -.76883245E+03 E0= -.76878567E+03  d E =-.935595E-01

SrNb6Pt3, as DFT relaxed it:
Pmmn (origin choice 1); a 6.459, b 6.672, c 17.292, α 90.0, β 90.0, γ 90.0
Sr 4e 0.000 0.750 0.000
Nb 4f 0.762 0.500 0.495
Nb 4f 0.753 0.500 0.319
Nb 4f 0.758 0.500 0.686
Nb 4e 0.000 0.752 0.220
Nb 4e 0.000 0.753 0.786
Nb 4e 0.000 0.749 0.593
Pt 4f 0.759 0.500 0.138
Pt 4f 0.747 0.500 0.863
Pt 4e 0.000 0.782 0.407
Sr has 8 neighbours at 3.23–3.34 Å; Nb has 11 to 14 neighbours at 2.69–3.70 Å; Pt has 9 or 13 neighbours at 2.69–3.35 Å.

The relaxation of SrNb6Pt3 on the coarser k-mesh, printed by the script:
step    energy/eV  volume/Å³  force/(eV/Å)  pressure/GPa  cycles
   1   -1329.3938    741.951        0.1997         0.259      50
   2  -1329.43528    745.466        0.0311        -0.028      32
   3  -1329.43692    745.183        0.0069        -0.035      20

VASP's OSZICAR for SrNb6Pt3, on the final 5×5×2 k-mesh:
DAV:  19    -0.133127689780E+04    0.33826E+01   -0.69315E+00 18608   0.536E+00    0.403E+01
DAV:  20    -0.133127939601E+04   -0.24982E-02   -0.10209E+00 17968   0.247E+00    0.359E+01
DAV:  21    -0.133086964809E+04    0.40975E+00   -0.98033E-01 17744   0.209E+00    0.340E+01
DAV:  22    -0.133007426995E+04    0.79538E+00   -0.91197E-01 19128   0.210E+00    0.310E+01
DAV:  23    -0.133016072359E+04   -0.86454E-01   -0.37997E-01 18464   0.187E+00    0.254E+01
DAV:  24    -0.132984505335E+04    0.31567E+00   -0.21867E-01 18072   0.113E+00    0.218E+01
DAV:  25    -0.132969540207E+04    0.14965E+00   -0.22701E-01 18816   0.114E+00    0.173E+01
DAV:  26    -0.132954033386E+04    0.15507E+00   -0.30484E-01 19096   0.127E+00    0.130E+01
DAV:  27    -0.132953927171E+04    0.10622E-02   -0.66904E-02 17176   0.753E-01    0.121E+01
DAV:  28    -0.132954560160E+04   -0.63299E-02   -0.84127E-03 17696   0.213E-01    0.121E+01
DAV:  29    -0.132951447265E+04    0.31129E-01   -0.46610E-02 19248   0.494E-01    0.104E+01
DAV:  30    -0.132944713868E+04    0.67334E-01   -0.16555E-01 19008   0.105E+00    0.696E+00
DAV:  31    -0.132943715447E+04    0.99842E-02   -0.75766E-02 18272   0.626E-01    0.595E+00
DAV:  32    -0.132944027087E+04   -0.31164E-02   -0.18531E-02 18792   0.298E-01    0.514E+00
DAV:  33    -0.132943989269E+04    0.37818E-03   -0.36375E-03 18064   0.168E-01    0.497E+00
DAV:  34    -0.132944064630E+04   -0.75361E-03   -0.15050E-02 18464   0.288E-01    0.444E+00
DAV:  35    -0.132943907866E+04    0.15676E-02   -0.20325E-02 18304   0.380E-01    0.351E+00
DAV:  36    -0.132943909188E+04   -0.13221E-04   -0.87184E-03 17280   0.186E-01    0.372E+00
DAV:  37    -0.132943922337E+04   -0.13149E-03   -0.89556E-04 16832   0.666E-02    0.360E+00
DAV:  38    -0.132943901218E+04    0.21119E-03   -0.21853E-04 15424   0.356E-02    0.366E+00
DAV:  39    -0.132943557912E+04    0.34331E-02   -0.31692E-03 18374   0.157E-01    0.373E+00
DAV:  40    -0.132943530735E+04    0.27177E-03   -0.13826E-03 16808   0.112E-01    0.334E+00
DAV:  41    -0.132943466337E+04    0.64398E-03   -0.11071E-03 17884   0.905E-02    0.313E+00
DAV:  42    -0.132943447293E+04    0.19043E-03   -0.55978E-04 16544   0.530E-02    0.301E+00
DAV:  43    -0.132943445569E+04    0.17242E-04   -0.18163E-04 15920   0.279E-02    0.301E+00
DAV:  44    -0.132943438164E+04    0.74052E-04   -0.42301E-04 15568   0.494E-02    0.297E+00
DAV:  45    -0.132943511392E+04   -0.73228E-03   -0.22640E-03 16936   0.102E-01    0.286E+00
DAV:  46    -0.132943475513E+04    0.35878E-03   -0.54219E-04 18336   0.698E-02    0.293E+00
DAV:  47    -0.132943789696E+04   -0.31418E-02   -0.12899E-02 17752   0.300E-01    0.307E+00
DAV:  48    -0.132943620567E+04    0.16913E-02   -0.21472E-03 16896   0.133E-01    0.316E+00
DAV:  49    -0.132943655763E+04   -0.35196E-03   -0.20099E-04 15280   0.401E-02    0.318E+00
DAV:  50    -0.132943593199E+04    0.62564E-03   -0.65249E-04 15808   0.652E-02    0.311E+00
DAV:  51    -0.132943492701E+04    0.10050E-02   -0.18949E-03 18824   0.105E-01    0.304E+00
DAV:  52    -0.132943522928E+04   -0.30227E-03   -0.32587E-03 18496   0.152E-01    0.319E+00
DAV:  53    -0.132943434912E+04    0.88017E-03   -0.20781E-03 16616   0.107E-01    0.313E+00
DAV:  54    -0.132943511471E+04   -0.76559E-03   -0.59231E-04 17040   0.921E-02    0.316E+00
DAV:  55    -0.132943562971E+04   -0.51500E-03   -0.61189E-04 18184   0.532E-02    0.318E+00
DAV:  56    -0.132943482637E+04    0.80335E-03   -0.53786E-04 16400   0.608E-02    0.314E+00
DAV:  57    -0.132943476116E+04    0.65209E-04   -0.15289E-04 16304   0.263E-02    0.313E+00
DAV:  58    -0.132943478490E+04   -0.23738E-04   -0.93028E-06  8160   0.117E-02    0.312E+00
DAV:  59    -0.132943475005E+04    0.34846E-04   -0.36300E-06  6816   0.694E-03    0.310E+00
DAV:  60    -0.132943477766E+04   -0.27606E-04   -0.63120E-06  6880   0.104E-02    0.307E+00
DAV:  61    -0.132943479150E+04   -0.13844E-04   -0.60563E-05 12008   0.140E-02    0.301E+00
DAV:  62    -0.132943484676E+04   -0.55263E-04   -0.10085E-05  6664   0.126E-02    0.302E+00
DAV:  63    -0.132943481944E+04    0.27321E-04   -0.39806E-06  6504   0.893E-03    0.300E+00
DAV:  64    -0.132943477051E+04    0.48933E-04   -0.37955E-06  6504   0.567E-03    0.297E+00
DAV:  65    -0.132943473434E+04    0.36165E-04   -0.19211E-06  6504   0.569E-03    0.295E+00
DAV:  66    -0.132943469959E+04    0.34754E-04   -0.26859E-06  6504   0.496E-03    0.293E+00
DAV:  67    -0.132943471938E+04   -0.19787E-04   -0.18793E-06  6504   0.592E-03    0.292E+00
DAV:  68    -0.132943462384E+04    0.95537E-04   -0.21031E-05  8264   0.112E-02    0.280E+00
DAV:  69    -0.132943449580E+04    0.12804E-03   -0.35291E-05 10432   0.142E-02    0.262E+00
DAV:  70    -0.132943424484E+04    0.25096E-03   -0.99235E-05 13880   0.202E-02    0.227E+00
DAV:  71    -0.132943398522E+04    0.25962E-03   -0.15376E-04 15688   0.251E-02    0.182E+00
DAV:  72    -0.132943396539E+04    0.19833E-04   -0.26368E-05  8592   0.180E-02    0.172E+00
DAV:  73    -0.132943373680E+04    0.22859E-03   -0.13966E-04 14048   0.281E-02    0.140E+00
DAV:  74    -0.132943359732E+04    0.13948E-03   -0.15783E-04 16200   0.257E-02    0.101E+00
DAV:  75    -0.132943351744E+04    0.79881E-04   -0.83275E-05 13664   0.202E-02    0.722E-01
DAV:  76    -0.132943346036E+04    0.57074E-04   -0.80930E-05 13728   0.199E-02    0.424E-01
DAV:  77    -0.132943345813E+04    0.22370E-05   -0.38664E-05 10976   0.166E-02
   1 F= -.13294335E+04 E0= -.13293671E+04  d E =-.132755E+00

SrNb4Pt2, as DFT relaxed it:
I4/mmm; a 3.301, b 3.301, c 24.900, α 90.0, β 90.0, γ 90.0
Sr 2a 0.000 0.000 0.000
Nb 4e 0.000 0.000 0.719
Nb 4e 0.000 0.000 0.850
Pt 4e 0.500 0.500 0.905
Sr has 12 neighbours at 3.30–3.32 Å; Nb has 13 or 14 neighbours at 2.71–3.74 Å; Pt has 9 neighbours at 2.71–3.32 Å.

The relaxation of SrNb4Pt2 on the coarser k-mesh, printed by the script:
step   energy/eV  volume/Å³  force/(eV/Å)  pressure/GPa  cycles
   1   -228.1301     134.85        0.2215         0.106      27
   2  -228.15098    135.783        0.0436         0.026      14
   3  -228.15247    135.843        0.0072        -0.003      14
   4  -228.15357    135.843        0.1773        -0.074      22
   5   -228.1569    135.656        0.0152         0.028      16

VASP's OSZICAR for SrNb4Pt2, on the final 10×10×3 k-mesh:
       N       E                     dE             d eps       ncg     rms          rms(c)
DAV:   1    -0.245001257004E+03   -0.24500E+03   -0.29499E+01 17824   0.312E+01    0.363E+01
DAV:   2    -0.285928829872E+03   -0.40928E+02   -0.33240E+02 19020   0.529E+01    0.604E+01
DAV:   3    -0.224718259720E+03    0.61211E+02   -0.16323E+02 17674   0.658E+01    0.183E+01
DAV:   4    -0.228484992740E+03   -0.37667E+01   -0.21267E+01 16416   0.217E+01    0.215E+01
DAV:   5    -0.228980258714E+03   -0.49527E+00   -0.13148E+00 15516   0.630E+00    0.234E+01
DAV:   6    -0.229155595490E+03   -0.17534E+00   -0.11916E-01 16816   0.152E+00    0.248E+01
DAV:   7    -0.228317392359E+03    0.83820E+00   -0.30025E+00 16416   0.786E+00    0.266E+01
DAV:   8    -0.228157802521E+03    0.15959E+00   -0.58030E-01 16612   0.460E+00    0.256E+01
DAV:   9    -0.228172917920E+03   -0.15115E-01   -0.61893E-02 14728   0.129E+00    0.250E+01
DAV:  10    -0.228171169931E+03    0.17480E-02   -0.23060E-02 17360   0.854E-01    0.226E+01
DAV:  11    -0.228170865564E+03    0.30437E-03   -0.33376E-03 14764   0.297E-01    0.224E+01
DAV:  12    -0.228174165754E+03   -0.33002E-02   -0.64280E-03 15180   0.425E-01    0.211E+01
DAV:  13    -0.228251174212E+03   -0.77008E-01   -0.28188E-01 15068   0.317E+00    0.167E+01
DAV:  14    -0.228185518407E+03    0.65656E-01   -0.82879E-02 14770   0.179E+00    0.156E+01
DAV:  15    -0.228180777834E+03    0.47406E-02   -0.14399E-02 16944   0.730E-01    0.125E+01
DAV:  16    -0.228177079523E+03    0.36983E-02   -0.42062E-03 16580   0.379E-01    0.103E+01
DAV:  17    -0.228172051525E+03    0.50280E-02   -0.70130E-03 16282   0.496E-01    0.631E+00
DAV:  18    -0.228169379228E+03    0.26723E-02   -0.73364E-03 15928   0.489E-01    0.316E+00
DAV:  19    -0.228168761426E+03    0.61780E-03   -0.79781E-03 16158   0.496E-01    0.808E-01
DAV:  20    -0.228169262506E+03   -0.50108E-03   -0.20957E-03 15936   0.241E-01    0.155E+00
DAV:  21    -0.228168980103E+03    0.28240E-03   -0.60072E-04 16928   0.128E-01    0.145E+00
DAV:  22    -0.228168653591E+03    0.32651E-03   -0.69130E-04 16330   0.164E-01    0.746E-01
DAV:  23    -0.228168592092E+03    0.61498E-04   -0.15724E-04 16744   0.711E-02    0.353E-01
DAV:  24    -0.228168567222E+03    0.24870E-04   -0.48695E-05 15098   0.355E-02    0.223E-01
DAV:  25    -0.228168561445E+03    0.57770E-05   -0.15557E-05 13616   0.232E-02    0.134E-01
DAV:  26    -0.228168560030E+03    0.14152E-05   -0.80635E-06 10132   0.157E-02
   1 F= -.22816856E+03 E0= -.22815690E+03  d E =-.233167E-01

The lowest states of the two searches for SrNb6Pt4, in the potential:
group  atoms  Å³/atom  meV/atom
Ama2      22    18.25       0.0
P1        44    18.28       9.5
P1        44    18.30       9.9
Cm        44    18.32      17.9
P1        44    18.25      19.4
P1        44    18.25      22.6
C2/m      11    18.31      42.6
P1        44    18.34      44.4
Fdd2      22    18.49      52.8
Cc        22    18.50      56.2
C2/c      22    18.34      56.6
P1        22    18.55      61.4

The lowest of them:
Ama2; a 4.625, b 4.846, c 35.832, α 90.0, β 90.0, γ 90.0
Sr 4b 0.750 0.241 0.074
Nb 4b 0.750 0.200 0.174
Nb 4b 0.250 0.819 0.254
Nb 4b 0.250 0.778 0.335
Nb 4b 0.250 0.751 0.424
Nb 4b 0.750 0.745 0.381
Nb 4b 0.750 0.746 0.471
Pt 4b 0.250 0.260 0.009
Pt 4b 0.250 0.306 0.136
Pt 4b 0.250 0.322 0.216
Pt 4b 0.750 0.684 0.294
Sr has 10 neighbours at 3.13–3.60 Å; Nb has 10 to 14 neighbours at 2.67–3.68 Å; Pt has 9 to 12 neighbours at 2.67–3.47 Å.

The lowest states of the two searches for SrNb7Pt4, in the potential:
group  atoms  Å³/atom  meV/atom
Immm      48    18.05       0.0
C2/m      48    18.07       4.8
Immm      48    18.07       8.3
Cm        48    18.12      11.0
Cm        48    18.07      11.9
Cm        48    18.13      13.5
P1        48    18.99      77.1
P1        24    18.55      78.6
P1        24    18.54      79.2
P-1       48    18.84      80.7
P1        24    18.61      81.6
P1        24    18.27      82.3

The lowest of them:
Immm; a 6.354, b 6.722, c 40.572, α 90.0, β 90.0, γ 90.0
Sr 4e 0.752 0.000 0.000
Sr 4f 0.746 0.500 0.000
Nb 8l 0.000 0.249 0.867
Nb 8m 0.758 0.000 0.910
Nb 8m 0.242 0.000 0.594
Nb 8m 0.237 0.000 0.669
Nb 8m 0.238 0.000 0.752
Nb 8l 0.500 0.250 0.789
Nb 8m 0.238 0.000 0.826
Pt 8l 0.000 0.269 0.943
Pt 8l 0.500 0.215 0.711
Pt 8l 0.500 0.214 0.867
Pt 8l 0.500 0.246 0.943
Sr has 8 or 12 neighbours at 3.12–3.36 Å; Nb has 9 to 14 neighbours at 2.69–3.66 Å; Pt has 8 to 13 neighbours at 2.69–3.33 Å.

The lowest states of the two searches for SrNb4Pt2, in the potential:
group   atoms  Å³/atom  meV/atom
I4/mmm      7    19.26       0.0
P1         28    19.58      40.5
P1         28    19.22      44.3
C2         28    19.53      53.5
P1         28    19.54      56.2
Cm         21    20.39      57.5
Pmmn       14    19.86      59.7
P-1        28    19.41      60.5
Pmm2       28    19.79      62.3
P21/m      14    20.16      65.4
Cm         21    19.30      66.6
P1         28    19.97      67.0

The lowest of them:
I4/mmm; a 3.297, b 3.297, c 24.807, α 90.0, β 90.0, γ 90.0
Sr 2a 0.000 0.000 0.000
Nb 4e 0.000 0.000 0.718
Nb 4e 0.000 0.000 0.850
Pt 4e 0.500 0.500 0.907
Sr has 12 neighbours at 3.28–3.30 Å; Nb has 13 or 14 neighbours at 2.72–3.71 Å; Pt has 9 neighbours at 2.72–3.28 Å.

The lowest states of the two searches for SrNb3Pt2, in the potential:
group   atoms  Å³/atom  meV/atom
P4/mmm      6    19.45       0.0
P4/mmm      6    19.45       0.0
Cmc21      48    19.89      32.7
Pmc21      48    19.95      37.3
P21        48    19.93      40.7
Cm         24    19.98      41.4
P1         48    20.43      46.1
Imm2       24    19.36      52.4
Amm2       24    19.37      54.2
Amm2       24    19.36      58.6
I4mm       24    19.34      61.1
I4mm       24    19.37      61.2

The lowest of them:
P4/mmm; a 3.296, b 3.296, c 10.740, α 90.0, β 90.0, γ 90.0
Sr 1a 0.000 0.000 0.000
Nb 1d 0.500 0.500 0.500
Nb 2g 0.000 0.000 0.348
Pt 2h 0.500 0.500 0.214
Sr has 12 neighbours at 3.27–3.30 Å; Nb has 14 neighbours at 2.74–3.73 Å; Pt has 9 neighbours at 2.74–3.27 Å.

The lowest states of the two searches for SrNb6Pt3, in the potential:
group  atoms  Å³/atom  meV/atom
Pmmn      40    18.55       0.0
Pm        40    18.45       4.4
Pmma      40    18.49       6.9
P2221     40    18.49      11.6
Pm        40    18.46      13.0
P1        40    18.48      13.9
Pm        20    19.11      22.6
Pm        20    19.14      31.6
Pm        20    19.16      34.8
Pm        20    19.12      38.6
Pm        20    19.15      40.4
Pm        20    19.14      43.0

The lowest of them:
Pmmn (origin choice 1); a 6.437, b 6.691, c 17.227, α 90.0, β 90.0, γ 90.0
Sr 4e 0.000 0.751 0.000
Nb 4f 0.762 0.500 0.495
Nb 4f 0.754 0.500 0.319
Nb 4f 0.757 0.500 0.686
Nb 4e 0.000 0.752 0.219
Nb 4e 0.000 0.753 0.786
Nb 4e 0.000 0.749 0.593
Pt 4f 0.757 0.500 0.136
Pt 4f 0.748 0.500 0.865
Pt 4e 0.000 0.781 0.407
Sr has 10 neighbours at 3.22–3.35 Å; Nb has 10 to 14 neighbours at 2.70–3.69 Å; Pt has 9 or 13 neighbours at 2.70–3.32 Å.

The lowest states of the two searches for SrNb4Pt3, in the potential:
group  atoms  Å³/atom  meV/atom
Pm        64    18.74       0.0
Cm        32    18.76       1.1
Cm        32    18.76       1.1
Ama2      32    18.77       3.0
Pma2      16    18.77       3.4
Pma2      16    18.77       3.4
Amm2      32    18.77       4.0
Amm2      32    18.77       4.0
Cm        64    18.73       4.4
P2        24    18.74       4.5
P1        32    18.60       4.9
Cmm2      24    18.65      10.6

The lowest of them:
Pm; a 6.533, b 6.682, c 27.669, α 90.0, β 96.8, γ 90.0
Sr 1a 0.842 0.000 0.686
Sr 1a 0.582 0.000 0.193
Sr 1a 0.343 0.000 0.685
Sr 1a 0.089 0.000 0.192
Sr 1b 0.846 0.500 0.685
Sr 1b 0.610 0.500 0.193
Sr 1b 0.340 0.500 0.685
Sr 1b 0.101 0.500 0.192
Nb 1a 0.774 0.000 0.549
Nb 1a 0.964 0.000 0.939
Nb 1a 0.901 0.000 0.818
Nb 2c 0.748 0.749 0.997
Nb 2c 0.690 0.752 0.879
Nb 1a 0.526 0.000 0.057
Nb 1a 0.636 0.000 0.332
Nb 2c 0.497 0.740 0.489
Nb 1a 0.279 0.000 0.551
Nb 1a 0.475 0.000 0.939
Nb 1a 0.416 0.000 0.818
Nb 2c 0.248 0.751 0.996
Nb 1a 0.030 0.000 0.057
Nb 1a 0.251 0.000 0.436
Nb 1a 0.180 0.000 0.319
Nb 2c 0.991 0.759 0.489
Nb 1b 0.775 0.500 0.550
Nb 1b 0.972 0.500 0.937
Nb 1b 0.917 0.500 0.822
Nb 1b 0.527 0.500 0.056
Nb 1b 0.696 0.500 0.332
Nb 1b 0.272 0.500 0.551
Nb 1b 0.464 0.500 0.937
Nb 1b 0.405 0.500 0.822
Nb 1b 0.029 0.500 0.056
Nb 1b 0.185 0.500 0.436
Nb 1b 0.139 0.500 0.319
Pt 2c 0.634 0.731 0.769
Pt 2c 0.554 0.748 0.601
Pt 1a 0.695 0.000 0.434
Pt 2c 0.421 0.713 0.380
Pt 2c 0.406 0.719 0.276
Pt 2c 0.303 0.747 0.108
Pt 2c 0.190 0.777 0.880
Pt 2c 0.135 0.755 0.770
Pt 2c 0.047 0.754 0.601
Pt 2c 0.959 0.787 0.380
Pt 2c 0.869 0.781 0.276
Pt 2c 0.804 0.750 0.108
Pt 1b 0.739 0.500 0.434
Sr has 10 to 12 neighbours at 3.15–3.51 Å; Nb has 10 to 14 neighbours at 2.67–3.83 Å; Pt has 8 to 12 neighbours at 2.67–3.48 Å.
